# Searches of neighbouring compositions: LiInAgAuI6

DFT here is VASP in r²SCAN+rVV10. “The potential” is a learned interatomic potential.

Ag2AuI3, as DFT relaxed it:
C2/m; a 15.164, b 6.333, c 9.044, α 90.0, β 118.0, γ 90.0
Ag 8j 0.648 0.745 0.792
Au 2d 0.000 0.500 0.500
Au 2c 0.000 0.000 0.500
I 4i 0.832 0.500 0.924
I 4i 0.522 0.500 0.230
I 4i 0.814 0.500 0.442
Ag has 4 I at 2.92–2.94 Å; Au has 2 I at 2.61–2.62 Å.

The relaxation of Ag2AuI3 on the coarser k-mesh, printed by the script:
step   energy/eV  volume/Å³  force/(eV/Å)  pressure/GPa  cycles
   1  -322.32831    370.036        0.2668         1.148       9
   2  -322.34526    377.485        0.2722          0.76      13
   3  -322.37947    381.737        0.0322         0.081      11
   4  -322.38205     383.01        0.0204        -0.039      12
   5  -322.38232    383.496        0.0039        -0.018      14

VASP's OSZICAR for Ag2AuI3, on the final 4×4×3 k-mesh:
       N       E                     dE             d eps       ncg     rms          rms(c)
DAV:   1    -0.322443263005E+03   -0.32244E+03   -0.40561E+00  4800   0.127E+01    0.480E+00
DAV:   2    -0.322404181906E+03    0.39081E-01   -0.37789E-01  6480   0.719E+00    0.413E+00
DAV:   3    -0.322405415551E+03   -0.12336E-02   -0.85703E-02  6056   0.209E+00    0.162E+00
DAV:   4    -0.322403806953E+03    0.16086E-02   -0.18596E-02  5712   0.199E+00    0.274E-01
DAV:   5    -0.322403702246E+03    0.10471E-03   -0.31057E-03  5848   0.714E-01    0.751E-02
DAV:   6    -0.322403741970E+03   -0.39723E-04   -0.16740E-04  5648   0.983E-02    0.555E-02
DAV:   7    -0.322403762454E+03   -0.20484E-04   -0.55705E-05  5520   0.849E-02    0.159E-02
DAV:   8    -0.322403756742E+03    0.57118E-05   -0.48640E-06  2376   0.402E-02    0.825E-03
DAV:   9    -0.322403759135E+03   -0.23931E-05   -0.29670E-06  2168   0.167E-02
   1 F= -.32240376E+03 E0= -.32240376E+03  d E =-.512390E-12

Ag3AuI4, as DFT relaxed it:
C2/m; a 17.585, b 6.285, c 15.082, α 90.0, β 112.8, γ 90.0
Ag 8j 0.352 0.751 0.997
Ag 8j 0.854 0.749 0.502
Ag 2a 0.000 0.000 0.000
Au 2d 0.000 0.500 0.500
Au 2c 0.000 0.000 0.500
Au 2b 0.000 0.500 0.000
I 4i 0.865 0.500 0.343
I 4i 0.030 0.500 0.845
I 4i 0.640 0.500 0.159
I 4i 0.289 0.000 0.620
I 4i 0.793 0.000 0.121
I 4i 0.028 0.000 0.342
Ag has 2 or 4 I at 2.69–2.93 Å; Au has 2 I at 2.60–2.62 Å.

The relaxation of Ag3AuI4 on the coarser k-mesh, printed by the script:
step   energy/eV  volume/Å³  force/(eV/Å)  pressure/GPa  cycles
   1  -614.21145    742.379         0.272         1.085       8
   2  -614.24198    757.323        0.2753         0.684      12
   3  -614.30469    761.423        0.0681         0.251      10
   4  -614.31105    768.289        0.0144        -0.034      12

VASP's OSZICAR for Ag3AuI4, on the final 4×3×2 k-mesh:
       N       E                     dE             d eps       ncg     rms          rms(c)
DAV:   1    -0.614439516851E+03   -0.61444E+03   -0.80338E+00  7614   0.127E+01    0.641E+00
DAV:   2    -0.614383276823E+03    0.56240E-01   -0.67443E-01 10336   0.648E+00    0.504E+00
DAV:   3    -0.614386990499E+03   -0.37137E-02   -0.21578E-01  9540   0.261E+00    0.123E+00
DAV:   4    -0.614379104355E+03    0.78861E-02   -0.49981E-02  9000   0.225E+00    0.496E-01
DAV:   5    -0.614379756612E+03   -0.65226E-03   -0.74930E-03  9428   0.514E-01    0.147E-01
DAV:   6    -0.614379824029E+03   -0.67417E-04   -0.32276E-04  9880   0.132E-01    0.949E-02
DAV:   7    -0.614379846867E+03   -0.22837E-04   -0.55555E-05  5706   0.670E-02    0.243E-02
DAV:   8    -0.614379846898E+03   -0.31658E-07   -0.15105E-05  3816   0.536E-02
   1 F= -.61437985E+03 E0= -.61437985E+03  d E =-.646011E-33

LiAgAuI3, as DFT relaxed it:
P1; a 6.375, b 6.375, c 10.068, α 87.5, β 73.7, γ 89.7
Li 0.919 0.595 0.166
Li 0.412 0.102 0.168
Ag 0.306 0.576 0.516
Ag 0.764 0.030 0.510
Au 0.500 0.607 0.980
Au 0.632 0.627 0.672
I 0.921 0.337 0.666
I 0.206 0.323 0.998
I 0.772 0.892 0.004
I 0.602 0.330 0.330
I 0.107 0.823 0.329
I 0.339 0.915 0.688
Li has 4 I at 2.75–2.80 Å; Ag has 4 I at 2.79–2.95 Å; Au has 2 I at 2.58–2.59 Å.

The relaxation of LiAgAuI3 on the coarser k-mesh, printed by the script:
step   energy/eV  volume/Å³  force/(eV/Å)  pressure/GPa  cycles
   1  -297.05533     387.15        0.2504         0.611      10
   2  -297.05761    394.942        0.2585         0.279      12
   3  -297.07664    391.819        0.0555         0.022      13
   4  -297.07848    393.233        0.0335        -0.012      11
   5  -297.07924    392.704        0.0226        -0.007      12
   6  -297.07741    391.463        0.0537         0.071      13
   7  -297.07946    392.341        0.0079         0.034      11

VASP's OSZICAR for LiAgAuI3, on the final 4×4×3 k-mesh:
       N       E                     dE             d eps       ncg     rms          rms(c)
DAV:   1    -0.297133236077E+03   -0.29713E+03   -0.38196E+00  6480   0.131E+01    0.476E+00
DAV:   2    -0.297085027857E+03    0.48208E-01   -0.36343E-01  8216   0.844E+00    0.440E+00
DAV:   3    -0.297083188874E+03    0.18390E-02   -0.10975E-01  7856   0.274E+00    0.251E+00
DAV:   4    -0.297083916220E+03   -0.72735E-03   -0.37450E-02  7680   0.287E+00    0.487E-01
DAV:   5    -0.297082241498E+03    0.16747E-02   -0.85873E-03  7544   0.159E+00    0.163E-01
DAV:   6    -0.297082453344E+03   -0.21185E-03   -0.30367E-03  7984   0.381E-01    0.175E-01
DAV:   7    -0.297082414078E+03    0.39266E-04   -0.18473E-04  7536   0.151E-01    0.112E-01
DAV:   8    -0.297082426149E+03   -0.12071E-04   -0.93053E-05  6880   0.709E-02    0.239E-02
DAV:   9    -0.297082428765E+03   -0.26158E-05   -0.53392E-05  6680   0.901E-02    0.142E-02
DAV:  10    -0.297082429728E+03   -0.96317E-06   -0.47197E-06  3064   0.269E-02
   1 F= -.29708243E+03 E0= -.29708243E+03  d E =-.607953E-38

AgAu2I3, as DFT relaxed it:
P-1; a 6.068, b 9.566, c 14.627, α 74.7, β 78.2, γ 71.6
Ag 2i 0.397 0.206 0.500
Ag 2i 0.896 0.207 0.500
Au 2i 0.170 0.166 0.003
Au 1g 0.000 0.500 0.500
Au 1h 0.500 0.500 0.500
Au 2i 0.338 0.835 0.997
Au 1c 0.000 0.500 0.000
Au 1e 0.500 0.500 0.000
I 2i 0.033 0.786 0.149
I 2i 0.530 0.284 0.656
I 2i 0.133 0.389 0.345
I 2i 0.298 0.556 0.847
I 2i 0.210 0.960 0.620
I 2i 0.365 0.114 0.158
Ag has 4 I at 2.90–2.94 Å; Au has 2 I at 2.62–2.64 Å.

The relaxation of AgAu2I3 on the coarser k-mesh, printed by the script:
step   energy/eV  volume/Å³  force/(eV/Å)  pressure/GPa  cycles
   1  -765.30188    745.979        0.3127         1.228       9
   2  -765.32935    760.996        0.3135         0.857      14
   3  -765.39046    765.292        0.0941         0.305      11
   4  -765.39844    770.179        0.0146        -0.022      11

VASP's OSZICAR for AgAu2I3, on the final 4×3×2 k-mesh:
       N       E                     dE             d eps       ncg     rms          rms(c)
DAV:   1    -0.765437617155E+03   -0.76544E+03   -0.73816E+00  7128   0.167E+01    0.108E+01
DAV:   2    -0.765428965341E+03    0.86518E-02   -0.53793E-01  9688   0.544E+00    0.757E+00
DAV:   3    -0.765421726568E+03    0.72388E-02   -0.13379E-01  9484   0.197E+00    0.650E-01
DAV:   4    -0.765419661536E+03    0.20650E-02   -0.22406E-02  9160   0.109E+00    0.330E-01
DAV:   5    -0.765419718381E+03   -0.56845E-04   -0.24893E-03  9816   0.265E-01    0.229E-01
DAV:   6    -0.765419760842E+03   -0.42461E-04   -0.30910E-04  8984   0.179E-01    0.114E-01
DAV:   7    -0.765419766522E+03   -0.56804E-05   -0.13879E-04  8128   0.666E-02    0.541E-02
DAV:   8    -0.765419768342E+03   -0.18195E-05   -0.19622E-05  4424   0.412E-02
   1 F= -.76541977E+03 E0= -.76541977E+03  d E =-.639782E-23

LiInI4, as DFT relaxed it:
P-42c; a 6.310, b 6.310, c 12.116, α 90.0, β 90.0, γ 90.0
Li 2e 0.000 0.000 0.000
In 2d 0.000 0.500 0.250
I 8n 0.256 0.263 0.878
Li has 4 I at 2.75 Å; In has 4 I at 2.74 Å.

The relaxation of LiInI4 on the coarser k-mesh, printed by the script:
step   energy/eV  volume/Å³  force/(eV/Å)  pressure/GPa  cycles
   1   -257.6667    509.687        0.0388        -0.266      11
   2  -257.68671    499.548        0.0382        -0.126      12
   3  -257.71238    488.066        0.0197        -0.011      13
   4  -257.72112    482.264         0.014         0.047      13
   5  -257.72159    482.396        0.0033        -0.006      11

VASP's OSZICAR for LiInI4, on the final 4×4×2 k-mesh:
       N       E                     dE             d eps       ncg     rms          rms(c)
DAV:   1    -0.257763369501E+03   -0.25776E+03   -0.23850E+00  2472   0.178E+01    0.378E+00
DAV:   2    -0.257718963141E+03    0.44406E-01   -0.22367E-01  2976   0.108E+01    0.221E+00
DAV:   3    -0.257718326836E+03    0.63630E-03   -0.78106E-02  2992   0.442E+00    0.118E+00
DAV:   4    -0.257722433352E+03   -0.41065E-02   -0.16499E-02  2504   0.121E+00    0.542E-01
DAV:   5    -0.257722552172E+03   -0.11882E-03   -0.24576E-03  3008   0.524E-01    0.306E-01
DAV:   6    -0.257722515781E+03    0.36391E-04   -0.81315E-04  2816   0.463E-01    0.286E-02
DAV:   7    -0.257722549800E+03   -0.34020E-04   -0.20576E-04  2696   0.132E-01    0.412E-02
DAV:   8    -0.257722550036E+03   -0.23567E-06   -0.63278E-06  1560   0.250E-02
   1 F= -.25772255E+03 E0= -.25772255E+03  d E =-.396864E-27

AgAuI4, as DFT relaxed it:
C2/c; a 17.028, b 4.477, c 13.113, α 90.0, β 124.8, γ 90.0
Ag 4e 0.000 0.212 0.750
Au 4d 0.250 0.750 0.000
I 8f 0.921 0.198 0.038
I 8f 0.176 0.588 0.298
Ag has 4 I at 2.84–2.94 Å; Au has 4 I at 2.66–2.67 Å.

The relaxation of AgAuI4 on the coarser k-mesh, printed by the script:
step   energy/eV  volume/Å³  force/(eV/Å)  pressure/GPa  cycles
   1  -332.64818    432.877        0.1702        -0.686      10
   2  -332.68661    424.267        0.1715        -0.459      12
   3   -332.7474    419.877        0.0876        -0.339      15
   4  -332.78983    409.138        0.0565         0.037      13
   5   -332.7897    409.184        0.0422         0.017      13
   6  -332.79494    410.785        0.0168         0.002      11
   7  -332.79407    410.622        0.0236        -0.029      11
   8  -332.79569     410.38          0.01          0.01      12

VASP's OSZICAR for AgAuI4, on the final 6×3×2 k-mesh:
       N       E                     dE             d eps       ncg     rms          rms(c)
DAV:   1    -0.332850212146E+03   -0.33285E+03   -0.40297E+00  5316   0.146E+01    0.634E+00
DAV:   2    -0.332806542994E+03    0.43669E-01   -0.31621E-01  6240   0.824E+00    0.508E+00
DAV:   3    -0.332815689404E+03   -0.91464E-02   -0.15041E-01  6172   0.361E+00    0.838E-01
DAV:   4    -0.332808944026E+03    0.67454E-02   -0.43250E-02  5464   0.354E+00    0.380E-01
DAV:   5    -0.332809836286E+03   -0.89226E-03   -0.93353E-03  5408   0.568E-01    0.130E-01
DAV:   6    -0.332809844737E+03   -0.84517E-05   -0.10556E-03  5360   0.534E-01    0.751E-02
DAV:   7    -0.332809866955E+03   -0.22217E-04   -0.19183E-04  5464   0.113E-01    0.453E-02
DAV:   8    -0.332809860928E+03    0.60271E-05   -0.33130E-05  4584   0.883E-02    0.113E-02
DAV:   9    -0.332809859844E+03    0.10841E-05   -0.21591E-05  3960   0.396E-02
   1 F= -.33280986E+03 E0= -.33280986E+03  d E =-.798681E-13

InI3, as DFT relaxed it:
C2/m; a 7.271, b 12.590, c 7.285, α 90.0, β 108.8, γ 90.0
In 4g 0.500 0.333 0.000
I 4i 0.234 0.000 0.248
I 8j 0.249 0.172 0.754
In has 6 I at 2.93 Å.

The relaxation of InI3 on the coarser k-mesh, printed by the script:
step   energy/eV  volume/Å³  force/(eV/Å)  pressure/GPa  cycles
   1  -195.38463    334.538         0.063        -0.377      10
   2  -195.40542    327.879         0.064        -0.227      10
   3   -195.4244    318.262        0.0292        -0.048      10
   4  -195.42483    315.693        0.0087         0.012      10

VASP's OSZICAR for InI3, on the final 4×4×4 k-mesh:
       N       E                     dE             d eps       ncg     rms          rms(c)
DAV:   1    -0.195435599344E+03   -0.19544E+03   -0.25481E+00  4048   0.121E+01    0.428E+00
DAV:   2    -0.195424713394E+03    0.10886E-01   -0.15780E-01  4472   0.520E+00    0.298E+00
DAV:   3    -0.195428723942E+03   -0.40105E-02   -0.62884E-02  4320   0.310E+00    0.450E-01
DAV:   4    -0.195428287135E+03    0.43681E-03   -0.85575E-03  4072   0.847E-01    0.373E-01
DAV:   5    -0.195428350566E+03   -0.63430E-04   -0.75993E-04  4168   0.233E-01    0.262E-01
DAV:   6    -0.195428319097E+03    0.31469E-04   -0.14360E-04  3640   0.155E-01    0.859E-02
DAV:   7    -0.195428316535E+03    0.25620E-05   -0.55266E-05  3712   0.721E-02    0.283E-02
DAV:   8    -0.195428316376E+03    0.15822E-06   -0.24458E-06  2064   0.203E-02
   1 F= -.19542832E+03 E0= -.19542832E+03  d E =-.482110E-14

The lowest states of the two searches for Ag2AuI3, in the potential:
group  atoms  Å³/atom  meV/atom
C2/m      12    30.84       0.0
C2/m      24    30.88       0.1
C2        24    32.27       5.7
P2        12    32.28       6.3
P1        24    30.85       6.4
C222      12    32.27      10.1
P21       12    32.34      10.1
C2        12    32.31      10.7
C2        12    32.31      10.7
P21/c     24    30.38      11.1
P-1       12    30.35      11.2
P-1       12    30.36      11.2

The lowest of them:
C2/m; a 14.775, b 6.302, c 8.879, α 90.0, β 116.5, γ 90.0
Ag 8j 0.651 0.749 0.798
Au 2d 0.000 0.500 0.500
Au 2c 0.000 0.000 0.500
I 4i 0.835 0.500 0.920
I 4i 0.521 0.500 0.225
I 4i 0.813 0.500 0.442
Ag has 4 I at 2.89–2.91 Å; Au has 2 I at 2.58–2.59 Å.

The lowest states of the two searches for AgAu2I3, in the potential:
group    atoms  Å³/atom  meV/atom
C2/m        24    31.08       0.0
Aem2        24    31.10       0.2
Cmme        12    30.83       0.3
C2/m        12    30.86       1.5
C2/m        12    30.85       1.5
P1          24    31.48       3.1
Cm          24    31.23       3.5
Cmme        24    31.26       4.1
P42/ncm     24    31.25       4.2
Cm          12    31.55       4.7
P-1         24    31.25       7.7
P1          24    31.64      11.6

The lowest of them:
P-1; a 6.084, b 9.547, c 14.212, α 74.3, β 77.7, γ 71.4
Ag 2i 0.101 0.798 0.500
Ag 2i 0.600 0.799 0.500
Au 2i 0.337 0.834 0.997
Au 1g 0.000 0.500 0.500
Au 1h 0.500 0.500 0.500
Au 2i 0.169 0.166 0.003
Au 1e 0.500 0.500 0.000
Au 1c 0.000 0.500 0.000
I 2i 0.969 0.214 0.848
I 2i 0.470 0.718 0.343
I 2i 0.865 0.613 0.657
I 2i 0.701 0.442 0.155
I 2i 0.792 0.041 0.376
I 2i 0.637 0.886 0.840
Ag has 4 I at 2.88–2.91 Å; Au has 2 I at 2.59–2.61 Å.

The lowest states of the two searches for Ag3AuI4, in the potential:
group  atoms  Å³/atom  meV/atom
C2/m      24    30.93       0.0
Cm        24    30.94       0.2
C2/m      24    30.96       0.9
P21       16    31.59       3.3
P1        16    31.40       3.8
P1        24    30.93       3.8
P1         8    30.96       3.9
P1         8    30.98       3.9
P1        24    31.14       4.3
P1         8    31.16       4.7
P1        24    31.23       4.7
P1        32    31.28       5.4

The lowest of them:
C2/m; a 17.704, b 6.221, c 14.701, α 90.0, β 113.5, γ 90.0
Ag 8j 0.348 0.751 0.997
Ag 8j 0.851 0.749 0.502
Ag 2a 0.000 0.000 0.000
Au 2d 0.000 0.500 0.500
Au 2c 0.000 0.000 0.500
Au 2b 0.000 0.500 0.000
I 4i 0.864 0.500 0.342
I 4i 0.032 0.500 0.844
I 4i 0.640 0.500 0.160
I 4i 0.290 0.000 0.624
I 4i 0.794 0.000 0.126
I 4i 0.030 0.000 0.341
Ag has 2 or 4 I at 2.65–2.90 Å; Au has 2 I at 2.57–2.59 Å.

The lowest states of the two searches for LiAgAu2I4, in the potential:
group   atoms  Å³/atom  meV/atom
P2/c       16    31.56       0.0
P2/c       16    31.55       0.0
P1         24    31.70       0.9
P21212     16    31.61       1.3
P21212     16    31.61       1.3
C2         32    31.65       1.4
P1         32    31.66       1.4
P2         32    31.61       1.6
P2/c       16    31.67       1.7
I222        8    31.68       1.7
C2          8    31.59       1.9
P-1        16    31.86       1.9

The lowest of them:
P2/c; a 11.933, b 6.401, c 6.620, α 90.0, β 93.1, γ 90.0
Li 2f 0.500 0.001 0.250
Ag 2e 0.000 0.401 0.250
Au 2a 0.000 0.000 0.000
Au 2b 0.500 0.500 0.500
I 4g 0.150 0.283 0.958
I 4g 0.647 0.792 0.513
Li has 4 I at 2.75 Å; Ag has 4 I at 2.81–2.99 Å; Au has 2 I at 2.56–2.57 Å.

The lowest states of the two searches for LiAgAuI3, in the potential:
group  atoms  Å³/atom  meV/atom
P1        12    32.26       0.0
P1        12    32.27       0.0
P1        24    32.04       0.3
P1        24    32.20       0.5
P1        24    32.31       0.7
P1        24    32.46       0.7
P1        24    32.34       0.8
P1        24    32.42       1.1
P1        24    32.37       1.2
P1        24    32.37       1.2
P1        24    32.31       1.3
P1        24    32.40       1.4

The lowest of them:
P1; a 6.341, b 6.341, c 10.053, α 73.4, β 87.9, γ 89.7
Li 0.405 0.082 0.835
Li 0.900 0.587 0.831
Ag 0.423 0.706 0.486
Ag 0.956 0.235 0.492
Au 0.395 0.500 0.016
Au 0.377 0.364 0.327
I 0.666 0.078 0.329
I 0.680 0.792 0.001
I 0.110 0.226 0.997
I 0.666 0.399 0.671
I 0.175 0.897 0.672
I 0.090 0.654 0.316
Li has 4 I at 2.73–2.78 Å; Ag has 4 I at 2.78–2.91 Å; Au has 2 I at 2.56–2.57 Å.

The lowest states of the two searches for LiInI4, in the potential:
group  atoms  Å³/atom  meV/atom
P21/c     24    36.90       0.0
P21/c     24    36.90       0.0
I41/a     12    38.50       0.9
I41/a     12    38.51       0.9
Pbcn      24    38.59       1.1
Pbcn      24    38.59       1.1
C2/m      12    37.17       1.2
P222      24    38.60       1.2
I-42m      6    38.67       1.5
I-42m      6    38.74       1.5
I-4        6    38.92       1.6
I-4        6    38.92       1.6

The lowest of them:
P21/c; a 8.190, b 7.312, c 14.803, α 90.0, β 92.7, γ 90.0
Li 4e 0.859 0.513 0.624
In 4e 0.305 0.174 0.100
I 4e 0.319 0.331 0.936
I 4e 0.180 0.833 0.061
I 4e 0.055 0.329 0.190
I 4e 0.586 0.179 0.202
Li has 6 I at 2.86–3.10 Å; In has 4 I at 2.69–2.75 Å.
